# The defects' optical transitions: Rb9Ca5Sn4H27, polymorph S10

The nominal charges in Rb9Ca5Sn4H27 are Rb +1, Ca +2, Sn +2 and H -1.

Light moves an electron faster than the atoms can follow. So a defect absorbs at its level's distance from a band plus the energy by which its new charge then relaxes, and emits at that distance less the relaxation of its old one. Each of those relaxation energies needs one charge calculated with the atoms where the other charge had left them.

The supercell of 90 atoms, the settings of VASP's r²SCAN+rVV10, the formation energy and the crystal's chemical potentials are those of the native point defects. There the perfect cell's energy was −718.9860 eV, and HSE06's band edges gave E_v = −0.553 eV and a gap of 2.31 eV. The host has a rearranged form that is 0.26 eV lower in this supercell. Any relaxed cell here may have gained up to that, which the error bars leave out.

In such a cell the atoms screen the old charge q′, and only the electrons screen the new one, q. A unit charge's images cost 0.4196 eV with the electronic permittivity (as DFT gave it for the dielectric response, with principal values of 3.18, 3.33 and 3.92) and 0.1682 eV with the static one, so the relaxed atoms hold a charge p = −q′(1 − 0.1682/0.4196). After Gake, Kumagai, Freysoldt and Oba, the correction is then the old charge's own, less 0.4196(q′ + p)², plus 0.4196(q + p)², less (q + p)C + (q − q′)C′. C is the constant by which the sudden change of potential at the far atoms differs from a point charge's, and C′ is the old charge's such constant, from its table. That point charge is put on the atom with the largest share of the orbital, if that is over a quarter, and otherwise on the defect. A transition's error bar has those two constants' scatter and the two states' change with k. Levels in the gap were taken with common defects first. The list needn't be complete, and some of its defects may be rare.

## The H-on-Sn antisite (0/−1)

Among the native defects, the two relaxed states gave these values.

| State | E_defect − E_perfect (eV) | Far atoms' constant (V) | E_corr (eV) | E_f against the pure elements, at E_F = 0 (eV) |
|---|---|---|---|---|
| H-on-Sn antisite at 0 | 21.711 | 0.000 | 0.000 | 0.77 |
| H-on-Sn antisite at −1 | 23.070 | 0.137 | 0.306 | 2.99 |

At charge 0, with the atoms of charge −1, VASP ended with these iterations and levels, in eV.

```
       N       E                     dE             d eps       ncg     rms          rms(c)
...
DAV:  18    -0.695193897211E+03   -0.51506E-03   -0.27928E-02   840   0.274E-01    0.628E-01
DAV:  19    -0.695195404983E+03   -0.15078E-02   -0.70716E-03   848   0.212E-01    0.661E-01
DAV:  20    -0.695190330781E+03    0.50742E-02   -0.12266E-02   856   0.269E-01    0.391E-01
DAV:  21    -0.695189055331E+03    0.12754E-02   -0.88336E-03   760   0.137E-01    0.216E-01
DAV:  22    -0.695188750037E+03    0.30529E-03   -0.75519E-04   688   0.496E-02    0.185E-01
DAV:  23    -0.695188649148E+03    0.10089E-03   -0.12558E-04   496   0.219E-02
   1 F= -.69518865E+03 E0= -.69518851E+03  d E =-.285940E-03  mag=    -0.9999

  free  energy   TOTEN  =      -695.18864915 eV
  energy  without entropy=     -695.18836321  energy(sigma->0) =     -695.18850618

 spin component 1
 k-point     1 :       0.2300    0.3530    0.4170
  band No.  band energies     occupation
    184      -1.6213      1.00000
    185      -1.6115      1.00000
    186      -1.1887      1.00000
    187      -1.1057      1.00000
    188      -1.0388      1.00000
    189      -0.9328      0.99665
    190      -0.8562      0.00335
    191       1.3741      0.00000
    192       1.7081      0.00000
    193       1.7738      0.00000
    194       1.8137      0.00000
    195       1.8956      0.00000
 spin component 2
 k-point     1 :       0.2300    0.3530    0.4170
  band No.  band energies     occupation
    185      -1.6142      1.00000
    186      -1.4333      1.00000
    187      -1.3081      1.00000
    188      -1.2572      1.00000
    189      -1.2017      1.00000
    190      -1.1255      1.00000
    191       1.3410      0.00000
    192       1.6801      0.00000
    193       1.7551      0.00000
    194       1.7785      0.00000
    195       1.8672      0.00000
    196       1.9539      0.00000
```

This single point took 5 min of wall time on 16 CPU cores. Its potentials at the atoms were these, and are compared with those of the old charge's relaxed cell. Its atoms are H 1 to 55, Ca 56 to 65, Rb 66 to 83 and Sn 84 to 90.

```
       1 -40.3942       2 -38.9082       3 -35.8664       4 -38.7513       5 -38.4868
       6 -40.1728       7 -38.5615       8 -38.8302       9 -36.0262      10 -36.7836
      11 -36.0480      12 -38.7410      13 -36.1636      14 -40.4692      15 -36.6320
      16 -36.3269      17 -36.1702      18 -35.7081      19 -40.1823      20 -36.5054
      21 -36.5216      22 -38.2834      23 -36.0873      24 -36.2999      25 -36.1820
      26 -36.5515      27 -38.4761      28 -40.6950      29 -38.8739      30 -35.8641
      31 -38.9445      32 -35.4835      33 -40.1498      34 -38.6282      35 -38.6607
      36 -36.2651      37 -36.7886      38 -36.0901      39 -38.9517      40 -36.1598
      41 -40.6585      42 -36.6132      43 -36.3502      44 -36.1444      45 -35.6268
      46 -40.0752      47 -36.5164      48 -36.5365      49 -38.3195      50 -36.1412
      51 -36.2949      52 -36.1954      53 -36.4713      54 -35.4917      55 -38.3399
      56 -52.9455      57 -52.6393      58 -52.5775      59 -52.9662      60 -52.8879
      61 -52.9174      62 -52.6835      63 -52.5555      64 -52.9499      65 -52.8616
      66 -18.0604      67 -18.7934      68 -18.4456      69 -18.4350      70 -18.2602
      71 -18.4643      72 -18.5418      73 -18.2946      74 -18.1895      75 -18.0033
      76 -18.6485      77 -18.4194      78 -18.3985      79 -18.2954      80 -18.4155
      81 -18.9788      82 -18.3778      83 -18.2823      84-112.5344      85-112.4006
      86-112.0474      87-111.9525      88-112.3235      89-112.6292      90-112.1086
```

Here p = 0.599, and C = 0.083 V with a scatter of 0.143 V, so the correction is 0.306 − 0.4196 × (−0.401)² + 0.4196 × (0.599)² − (0.599)(0.083) − (+1)(0.137) = +0.202 eV. Charge 0 then relaxes by (−695.1885 + (0.202)) − (−697.2746 + (0.000)) = 2.29 eV. At these atoms the hole is spread widely enough to count as a band's, so the defect's own relaxation energy may be larger than this.

At charge −1, with the atoms of charge 0, VASP ended with these iterations and levels, in eV.

```
       N       E                     dE             d eps       ncg     rms          rms(c)
...
DAV:   5    -0.695721511467E+03   -0.45982E-02   -0.39134E-01   440   0.102E+00    0.365E-01
DAV:   6    -0.695716850648E+03    0.46608E-02   -0.24186E-02   472   0.368E-01    0.252E-01
DAV:   7    -0.695717655017E+03   -0.80437E-03   -0.31609E-02   496   0.307E-01    0.243E-01
DAV:   8    -0.695716281365E+03    0.13737E-02   -0.46357E-02   400   0.270E-01    0.808E-02
DAV:   9    -0.695715927332E+03    0.35403E-03   -0.28671E-03   328   0.113E-01    0.313E-02
DAV:  10    -0.695715926316E+03    0.10159E-05   -0.59473E-04   304   0.512E-02
   1 F= -.69571593E+03 E0= -.69571556E+03  d E =-.736226E-03

  free  energy   TOTEN  =      -695.71592632 eV
  energy  without entropy=     -695.71519009  energy(sigma->0) =     -695.71555820

 k-point     1 :       0.2300    0.3530    0.4170
  band No.  band energies     occupation
    185      -1.4814      2.00000
    186      -1.3765      2.00000
    187      -0.9648      2.00000
    188      -0.5894      2.00000
    189      -0.4138      2.00000
    190       1.4951      1.99111
    191       1.5691      0.00889
    192       1.6830      0.00000
    193       1.7782      0.00000
    194       1.8718      0.00000
    195       1.9739      0.00000
    196       2.0299      0.00000
```

This single point took 3 min of wall time on 16 CPU cores. Its potentials at the atoms were these, and are compared with those of the old charge's relaxed cell. Its atoms are H 1 to 55, Ca 56 to 65, Rb 66 to 83 and Sn 84 to 90.

```
       1 -40.9559       2 -38.4292       3 -36.1569       4 -38.3515       5 -38.3681
       6 -40.6359       7 -38.1844       8 -38.2521       9 -35.1658      10 -36.8899
      11 -36.2793      12 -38.1846      13 -36.7459      14 -40.9372      15 -36.9738
      16 -36.5678      17 -36.2421      18 -36.1695      19 -40.6271      20 -36.8116
      21 -36.8795      22 -38.0751      23 -36.3808      24 -36.5807      25 -36.5481
      26 -36.8331      27 -38.3913      28 -41.0737      29 -38.4321      30 -36.2282
      31 -38.3842      32 -40.5503      33 -40.4942      34 -38.2583      35 -38.1375
      36 -35.3105      37 -37.0226      38 -36.1572      39 -38.4009      40 -36.6920
      41 -41.0750      42 -36.8605      43 -36.3911      44 -36.7673      45 -35.9598
      46 -40.5431      47 -36.7438      48 -36.8223      49 -37.8500      50 -36.3803
      51 -36.9316      52 -36.4992      53 -36.8620      54 -37.5882      55 -40.6029
      56 -53.2341      57 -53.0500      58 -52.9777      59 -53.3548      60 -53.0069
      61 -53.3770      62 -52.9486      63 -52.9779      64 -53.2842      65 -53.2962
      66 -18.4634      67 -18.4263      68 -18.2070      69 -18.4751      70 -18.2899
      71 -18.0694      72 -18.5953      73 -18.5498      74 -18.1363      75 -18.3702
      76 -18.3180      77 -18.1398      78 -18.2948      79 -18.1480      80 -17.9139
      81 -18.7455      82 -18.5201      83 -18.2130      84-111.7251      85-111.6940
      86-111.7391      87-111.8153      88-111.6541      89-111.8623      90-111.7620
```

Here p = 0.000, and C = −0.123 V with a scatter of 0.115 V, so the correction is 0.000 − 0.4196 × (0.000)² + 0.4196 × (−1.000)² − (−1.000)(−0.123) − (−1)(0.000) = +0.297 eV. Charge −1 then relaxes by (−695.7156 + (0.297)) − (−695.9157 + (0.306)) = 0.19 eV. At these atoms the electron is spread widely enough to count as a band's, so the defect's own relaxation energy may be larger than this.

The level is the difference of the two formation energies, 2.99 − (0.77) = 2.22 eV above the valence band. No band shape: the two structures differ by up to 2.9 Å, by a rebuilding or a change of site, so absorption and emission needn't belong to one cycle. A carrier spread out at the other charge's atoms, so the marked energies may be only bounds, with no band shape.

| The carrier comes from or goes to the | Zero-phonon line (eV) | Absorption (eV) | Emission (eV) | Width at 300 K (eV) |
|---|---|---|---|---|
| conduction band | 2.31 − 2.22 = 0.09 | 0.09 + 2.29 = 2.38 ± 0.15 or more | 0.09 − 0.19 = −0.10 ± 0.16 or less (so no light) |  |
| valence band | 2.22 | 2.22 + 0.19 = 2.41 ± 0.16 or more | 2.22 − 2.29 = −0.07 ± 0.15 or less (so no light) |  |

## The H-on-Sn antisite (+1/0)

Among the native defects, the two relaxed states gave these values.

| State | E_defect − E_perfect (eV) | Far atoms' constant (V) | E_corr (eV) | E_f against the pure elements, at E_F = 0 (eV) |
|---|---|---|---|---|
| H-on-Sn antisite at +1 | 20.323 | 0.128 | 0.040 | −1.13 |
| H-on-Sn antisite at 0 | 21.711 | 0.000 | 0.000 | 0.77 |

At charge +1, with the atoms of charge 0, VASP ended with these iterations and levels, in eV.

```
       N       E                     dE             d eps       ncg     rms          rms(c)
...
DAV:   3    -0.698307943931E+03    0.54983E-01   -0.26780E-01   504   0.145E+00    0.770E-01
DAV:   4    -0.698304499531E+03    0.34444E-02   -0.10752E-01   536   0.757E-01    0.393E-01
DAV:   5    -0.698300785213E+03    0.37143E-02   -0.19367E-02   472   0.391E-01    0.148E-01
DAV:   6    -0.698300820834E+03   -0.35621E-04   -0.61653E-03   456   0.169E-01    0.939E-02
DAV:   7    -0.698300635074E+03    0.18576E-03   -0.74509E-04   344   0.736E-02    0.494E-02
DAV:   8    -0.698300561758E+03    0.73316E-04   -0.52090E-04   304   0.596E-02
   1 F= -.69830056E+03 E0= -.69830056E+03  d E =-.197178E-15

  free  energy   TOTEN  =      -698.30056176 eV
  energy  without entropy=     -698.30056176  energy(sigma->0) =     -698.30056176

 k-point     1 :       0.2300    0.3530    0.4170
  band No.  band energies     occupation
    184      -1.5703      2.00000
    185      -1.5009      2.00000
    186      -1.4670      2.00000
    187      -1.1368      2.00000
    188      -0.8524      2.00000
    189      -0.5797      2.00000
    190       0.9507      0.00000
    191       1.4689      0.00000
    192       1.6061      0.00000
    193       1.8078      0.00000
    194       1.8932      0.00000
    195       2.0083      0.00000
```

This single point took 2 min of wall time on 16 CPU cores. Its potentials at the atoms were these, and are compared with those of the old charge's relaxed cell. Its atoms are H 1 to 55, Ca 56 to 65, Rb 66 to 83 and Sn 84 to 90.

```
       1 -41.1292       2 -38.5928       3 -35.9074       4 -38.6392       5 -38.5411
       6 -40.5482       7 -38.6510       8 -38.2458       9 -35.2886      10 -36.2991
      11 -35.7452      12 -38.6133      13 -36.1454      14 -41.1086      15 -36.3693
      16 -36.0442      17 -35.7053      18 -35.8312      19 -40.5453      20 -36.2018
      21 -36.3625      22 -38.1595      23 -35.8827      24 -36.0505      25 -36.0193
      26 -36.2410      27 -38.5036      28 -41.1905      29 -38.8196      30 -35.8851
      31 -38.5595      32 -41.1115      33 -41.3160      34 -38.9781      35 -38.5713
      36 -35.2778      37 -36.4758      38 -35.7653      39 -38.5107      40 -36.1395
      41 -41.1951      42 -36.3262      43 -35.9239      44 -36.2509      45 -35.7042
      46 -41.3229      47 -36.2368      48 -36.2270      49 -38.7219      50 -35.8436
      51 -36.4423      52 -36.1073      53 -36.3269      54 -38.7947      55 -41.1607
      56 -52.7584      57 -52.4979      58 -52.3922      59 -52.7604      60 -52.5116
      61 -52.8412      62 -52.4008      63 -52.4889      64 -52.7916      65 -52.7771
      66 -18.0165      67 -18.3324      68 -18.0413      69 -18.0088      70 -17.9852
      71 -18.6115      72 -19.5990      73 -18.3978      74 -18.1854      75 -18.2510
      76 -18.5105      77 -18.0290      78 -17.9625      79 -17.6940      80 -18.3919
      81 -18.9767      82 -18.1666      83 -18.2939      84-111.8328      85-112.1846
      86-112.0421      87-111.9747      88-112.1073      89-112.0290      90-112.7131
```

Here p = 0.000, and C = 0.051 V with a scatter of 0.156 V, so the correction is 0.000 − 0.4196 × (0.000)² + 0.4196 × (1.000)² − (1.000)(0.051) − (+1)(0.000) = +0.369 eV. Charge +1 then relaxes by (−698.3006 + (0.369)) − (−698.6630 + (0.040)) = 0.69 eV.

At charge 0, with the atoms of charge +1, VASP ended with these iterations and levels, in eV.

```
       N       E                     dE             d eps       ncg     rms          rms(c)
...
DAV:  14    -0.697072855585E+03   -0.52361E-02   -0.45621E-02   920   0.579E-01    0.566E-01
DAV:  15    -0.697075762621E+03   -0.29070E-02   -0.28732E-02   888   0.507E-01    0.366E-01
DAV:  16    -0.697073812093E+03    0.19505E-02   -0.37333E-02   912   0.570E-01    0.166E-01
DAV:  17    -0.697074183809E+03   -0.37172E-03   -0.19113E-02   904   0.315E-01    0.132E-01
DAV:  18    -0.697074238960E+03   -0.55152E-04   -0.27803E-03   872   0.128E-01    0.809E-02
DAV:  19    -0.697074215381E+03    0.23580E-04   -0.13460E-03   680   0.933E-02
   1 F= -.69707422E+03 E0= -.69707419E+03  d E =-.488694E-04  mag=    -0.9997

  free  energy   TOTEN  =      -697.07421538 eV
  energy  without entropy=     -697.07416651  energy(sigma->0) =     -697.07419095

 spin component 1
 k-point     1 :       0.2300    0.3530    0.4170
  band No.  band energies     occupation
    184      -1.7196      1.00000
    185      -1.4894      1.00000
    186      -1.3486      1.00000
    187      -0.9558      1.00000
    188      -0.5715      1.00000
    189      -0.4324      1.00000
    190       1.6988      0.00000
    191       1.7715      0.00000
    192       1.8310      0.00000
    193       1.8984      0.00000
    194       1.9724      0.00000
    195       2.0573      0.00000
 spin component 2
 k-point     1 :       0.2300    0.3530    0.4170
  band No.  band energies     occupation
    185      -1.5239      1.00000
    186      -1.3642      1.00000
    187      -0.9745      1.00000
    188      -0.5877      1.00000
    189      -0.4548      1.00000
    190       1.5774      0.99952
    191       1.6707      0.00048
    192       1.7537      0.00000
    193       1.8450      0.00000
    194       1.8903      0.00000
    195       1.9956      0.00000
    196       2.0523      0.00000
```

This single point took 3 min of wall time on 16 CPU cores. Its potentials at the atoms were these, and are compared with those of the old charge's relaxed cell. Its atoms are H 1 to 55, Ca 56 to 65, Rb 66 to 83 and Sn 84 to 90.

```
       1 -41.0736       2 -38.3549       3 -36.1435       4 -38.2061       5 -38.3490
       6 -40.5796       7 -38.3890       8 -38.2198       9 -35.1679      10 -36.7638
      11 -36.1457      12 -38.1151      13 -36.6285      14 -41.0428      15 -36.8425
      16 -36.4275      17 -36.1096      18 -36.0952      19 -40.5556      20 -36.6690
      21 -36.7489      22 -38.1040      23 -36.2099      24 -36.4412      25 -36.4474
      26 -36.7273      27 -38.4525      28 -40.9165      29 -38.4180      30 -36.1971
      31 -38.3219      32 -40.8544      33 -40.8546      34 -38.5898      35 -38.3548
      36 -35.2145      37 -36.9016      38 -36.0520      39 -38.3915      40 -36.6111
      41 -40.9211      42 -36.6987      43 -36.2746      44 -36.5723      45 -35.9561
      46 -40.9015      47 -36.6331      48 -36.6947      49 -38.3852      50 -36.2476
      51 -36.8637      52 -36.4133      53 -36.7416      54 -38.5026      55 -40.8827
      56 -53.1316      57 -52.9354      58 -52.8572      59 -53.2183      60 -52.8642
      61 -53.2831      62 -52.8294      63 -52.8375      64 -53.1614      65 -53.2294
      66 -18.3889      67 -18.3172      68 -18.0460      69 -18.3239      70 -18.1926
      71 -18.1646      72 -18.6534      73 -18.6796      74 -18.2510      75 -18.3819
      76 -18.2787      77 -18.0528      78 -18.1839      79 -18.0306      80 -18.1451
      81 -18.6300      82 -18.4407      83 -18.3195      84-111.6421      85-111.6973
      86-111.8208      87-111.8287      88-111.6973      89-111.7733      90-112.1732
```

Here p = −0.599, and C = −0.120 V with a scatter of 0.176 V, so the correction is 0.040 − 0.4196 × (0.401)² + 0.4196 × (−0.599)² − (−0.599)(−0.120) − (−1)(0.128) = +0.180 eV. Charge 0 then relaxes by (−697.0742 + (0.180)) − (−697.2746 + (0.000)) = 0.38 eV. At these atoms the electron is spread widely enough to count as a band's, so the defect's own relaxation energy may be larger than this.

The level is the difference of the two formation energies, 0.77 − (−1.13) = 1.90 eV above the valence band. No band shape: the two structures differ by up to 1.7 Å, by a rebuilding or a change of site, so absorption and emission needn't belong to one cycle. A carrier spread out at the other charge's atoms, so the marked energies may be only bounds, with no band shape.

| The carrier comes from or goes to the | Zero-phonon line (eV) | Absorption (eV) | Emission (eV) | Width at 300 K (eV) |
|---|---|---|---|---|
| conduction band | 2.31 − 1.90 = 0.41 | 0.41 + 0.69 = 1.10 ± 0.21 | 0.41 − 0.38 = 0.03 ± 0.23 or less |  |
| valence band | 1.90 | 1.90 + 0.38 = 2.28 ± 0.23 or more | 1.90 − 0.69 = 1.21 ± 0.21 |  |

## The H interstitial (+1/0)

Among the native defects, the two relaxed states gave these values.

| State | E_defect − E_perfect (eV) | Far atoms' constant (V) | E_corr (eV) | E_f against the pure elements, at E_F = 0 (eV) |
|---|---|---|---|---|
| H interstitial at +1 | −4.351 | −0.019 | 0.188 | −1.32 |
| H interstitial at 0 | −2.872 | 0.000 | 0.000 | 0.53 |

At charge +1, with the atoms of charge 0, VASP ended with these iterations and levels, in eV.

```
       N       E                     dE             d eps       ncg     rms          rms(c)
...
DAV:   3    -0.722191504975E+03    0.51147E-01   -0.25901E-01   504   0.151E+00    0.729E-01
DAV:   4    -0.722190326293E+03    0.11787E-02   -0.98000E-02   528   0.716E-01    0.396E-01
DAV:   5    -0.722186726562E+03    0.35997E-02   -0.18323E-02   488   0.385E-01    0.143E-01
DAV:   6    -0.722186896872E+03   -0.17031E-03   -0.62563E-03   432   0.157E-01    0.966E-02
DAV:   7    -0.722186660039E+03    0.23683E-03   -0.64960E-04   320   0.784E-02    0.505E-02
DAV:   8    -0.722186538639E+03    0.12140E-03   -0.72305E-04   328   0.666E-02
   1 F= -.72218654E+03 E0= -.72218654E+03  d E =-.313940E-24

  free  energy   TOTEN  =      -722.18653864 eV
  energy  without entropy=     -722.18653864  energy(sigma->0) =     -722.18653864

 k-point     1 :       0.2300    0.3530    0.4170
  band No.  band energies     occupation
    191      -1.5246      2.00000
    192      -1.4112      2.00000
    193      -1.3886      2.00000
    194      -0.9230      2.00000
    195      -0.8583      2.00000
    196      -0.6546      2.00000
    197       0.0781      0.00000
    198       1.4621      0.00000
    199       1.7320      0.00000
    200       1.9198      0.00000
    201       2.0337      0.00000
    202       2.1119      0.00000
```

This single point took 2 min of wall time on 16 CPU cores. Its potentials at the atoms were these, and are compared with those of the old charge's relaxed cell. Its atoms are H 1 to 55, Ca 56 to 65, Rb 66 to 83 and Sn 84 to 91.

```
       1 -40.2858       2 -38.5855       3 -35.5470       4 -39.1911       5 -38.2208
       6 -39.9740       7 -38.3217       8 -38.3113       9 -37.3093      10 -36.2147
      11 -35.7801      12 -39.2307      13 -36.0853      14 -40.2657      15 -36.3027
      16 -36.0976      17 -35.7611      18 -35.5308      19 -39.9976      20 -36.1333
      21 -36.3388      22 -38.0000      23 -35.8730      24 -35.8654      25 -35.8416
      26 -36.1291      27 -38.2133      28 -40.5453      29 -39.0744      30 -35.5028
      31 -38.4819      32 -38.1679      33 -40.0984      34 -38.4554      35 -38.8766
      36 -35.3813      37 -36.4121      38 -35.9812      39 -38.4740      40 -36.0711
      41 -40.5216      42 -36.3174      43 -36.0170      44 -36.2256      45 -35.3986
      46 -40.1548      47 -36.1117      48 -36.1503      49 -38.3076      50 -35.9153
      51 -36.2146      52 -35.8264      53 -36.2025      54 -38.1746      55 -38.9063
      56 -52.5245      57 -52.4426      58 -52.3625      59 -52.7196      60 -52.4008
      61 -52.5938      62 -52.3661      63 -52.4877      64 -52.7042      65 -52.6254
      66 -17.8289      67 -18.5261      68 -18.2145      69 -18.0496      70 -18.1275
      71 -18.5484      72 -18.6403      73 -17.8955      74 -17.8434      75 -17.7128
      76 -18.5534      77 -18.5056      78 -18.1798      79 -17.7663      80 -18.2784
      81 -18.7118      82 -17.8891      83 -17.8742      84-111.8620      85-113.2898
      86-111.7457      87-111.7043      88-112.8853      89-111.9400      90-111.8834
      91-111.6552
```

Here p = 0.000, and C = 0.013 V with a scatter of 0.086 V, so the correction is 0.000 − 0.4196 × (0.000)² + 0.4196 × (1.000)² − (1.000)(0.013) − (+1)(0.000) = +0.407 eV. Charge +1 then relaxes by (−722.1865 + (0.407)) − (−723.3369 + (0.188)) = 1.37 eV.

At charge 0, with the atoms of charge +1, VASP ended with these iterations and levels, in eV.

```
       N       E                     dE             d eps       ncg     rms          rms(c)
...
DAV:  13    -0.721583966715E+03   -0.12120E-01   -0.12858E-01   944   0.905E-01    0.440E-01
DAV:  14    -0.721587953588E+03   -0.39869E-02   -0.45243E-02   968   0.488E-01    0.331E-01
DAV:  15    -0.721588923411E+03   -0.96982E-03   -0.95694E-03  1024   0.300E-01    0.240E-01
DAV:  16    -0.721587238605E+03    0.16848E-02   -0.15078E-02   896   0.446E-01    0.858E-02
DAV:  17    -0.721587645561E+03   -0.40696E-03   -0.10431E-02   928   0.204E-01    0.109E-01
DAV:  18    -0.721587700482E+03   -0.54921E-04   -0.11597E-03   776   0.881E-02
   1 F= -.72158770E+03 E0= -.72158768E+03  d E =-.407778E-04  mag=     1.0000

  free  energy   TOTEN  =      -721.58770048 eV
  energy  without entropy=     -721.58765970  energy(sigma->0) =     -721.58768009

 spin component 1
 k-point     1 :       0.2300    0.3530    0.4170
  band No.  band energies     occupation
    192      -1.4702      1.00000
    193      -1.1965      1.00000
    194      -0.8987      1.00000
    195      -0.6970      1.00000
    196      -0.5196      1.00000
    197       1.7561      0.99960
    198       1.8510      0.00040
    199       1.9315      0.00000
    200       1.9881      0.00000
    201       2.0446      0.00000
    202       2.1408      0.00000
    203       2.1961      0.00000
 spin component 2
 k-point     1 :       0.2300    0.3530    0.4170
  band No.  band energies     occupation
    191      -1.6338      1.00000
    192      -1.4554      1.00000
    193      -1.1479      1.00000
    194      -0.8795      1.00000
    195      -0.6767      1.00000
    196      -0.4993      1.00000
    197       1.8928      0.00000
    198       1.9203      0.00000
    199       2.0081      0.00000
    200       2.0514      0.00000
    201       2.1190      0.00000
    202       2.2119      0.00000
```

This single point took 4 min of wall time on 16 CPU cores. Its potentials at the atoms were these, and are compared with those of the old charge's relaxed cell. Its atoms are H 1 to 55, Ca 56 to 65, Rb 66 to 83 and Sn 84 to 91.

```
       1 -40.4900       2 -38.3651       3 -35.9164       4 -38.1462       5 -38.2267
       6 -40.2912       7 -38.3637       8 -38.2139       9 -38.0450      10 -36.5787
      11 -36.0233      12 -38.2826      13 -36.4939      14 -40.4613      15 -36.6950
      16 -36.2535      17 -35.9758      18 -35.9018      19 -40.3144      20 -36.5343
      21 -36.5663      22 -38.1598      23 -35.9676      24 -36.2789      25 -36.2768
      26 -36.5452      27 -38.2587      28 -40.7414      29 -38.3916      30 -35.8998
      31 -38.2545      32 -38.1773      33 -40.0805      34 -38.3558      35 -38.1989
      36 -35.1924      37 -36.7094      38 -35.9549      39 -38.1307      40 -36.4502
      41 -40.6998      42 -36.5937      43 -36.1440      44 -36.3691      45 -35.7807
      46 -40.1312      47 -36.4369      48 -36.5175      49 -38.1398      50 -36.1607
      51 -36.6196      52 -36.1790      53 -36.5430      54 -38.1764      55 -38.1350
      56 -52.9044      57 -52.7323      58 -52.7089      59 -53.1277      60 -52.7691
      61 -53.0141      62 -52.6744      63 -52.6881      64 -52.9576      65 -53.0109
      66 -18.2611      67 -18.3485      68 -18.0152      69 -18.2126      70 -18.0495
      71 -18.2461      72 -18.2880      73 -18.2689      74 -18.0695      75 -18.0418
      76 -18.1234      77 -18.3905      78 -18.0628      79 -17.9582      80 -18.1275
      81 -18.5264      82 -18.2933      83 -18.0863      84-111.6978      85-111.8228
      86-111.7662      87-111.6884      88-111.9071      89-111.6729      90-111.6691
      91-111.5583
```

Here p = −0.599, and C = −0.111 V with a scatter of 0.083 V, so the correction is 0.188 − 0.4196 × (0.401)² + 0.4196 × (−0.599)² − (−0.599)(−0.111) − (−1)(−0.019) = +0.185 eV. Charge 0 then relaxes by (−721.5877 + (0.185)) − (−721.8580 + (0.000)) = 0.45 eV. At these atoms the electron is spread widely enough to count as a band's, so the defect's own relaxation energy may be larger than this.

The level is the difference of the two formation energies, 0.53 − (−1.32) = 1.84 eV above the valence band. Charge 0 is never the lowest, so it is metastable. A carrier spread out at the other charge's atoms, so the marked energies may be only bounds, with no band shape.

| The carrier comes from or goes to the | Zero-phonon line (eV) | Absorption (eV) | Emission (eV) | Width at 300 K (eV) |
|---|---|---|---|---|
| conduction band | 2.31 − 1.84 = 0.46 | 0.46 + 1.37 = 1.83 ± 0.09 | 0.46 − 0.45 = 0.01 ± 0.15 or less |  |
| valence band | 1.84 | 1.84 + 0.45 = 2.30 ± 0.15 or more | 1.84 − 1.37 = 0.48 ± 0.09 |  |

## Limits

Only two points fix each parabola, so a large change of structure is described roughly. No transition's strength was calculated, nor the rate at which it would pass without light, so these are where bands would lie and not how bright they would be. An absorption above the gap would be hidden by the crystal's own. The error bars leave out the cell's size and the functional. The Rb-on-Ca antisite (0/−1) and Rb-on-Ca antisite (+1/0) are left out, as the orbital that would be filled or emptied is centred far from the defect.
